# More states and competing phases in DFT: CaSm5Po4P3

DFT here is VASP in r²SCAN+rVV10.

S249, as DFT relaxed it:
P1; a 7.463, b 10.527, c 15.872, α 76.9, β 85.6, γ 89.1
Ca 0.007 0.618 0.871
Ca 0.349 0.264 0.870
Ca 0.193 0.986 0.751
Sm 0.529 0.639 0.752
Sm 0.155 0.902 0.000
Sm 0.639 0.851 0.143
Sm 0.727 0.027 0.616
Sm 0.252 0.085 0.444
Sm 0.862 0.324 0.748
Sm 0.513 0.575 0.003
Sm 0.953 0.530 0.149
Sm 0.024 0.680 0.619
Sm 0.597 0.716 0.469
Sm 0.675 0.940 0.873
Sm 0.800 0.217 0.002
Sm 0.312 0.158 0.157
Sm 0.408 0.369 0.616
Sm 0.435 0.461 0.315
Po 0.453 0.949 0.309
Po 0.963 0.010 0.162
Po 0.378 0.864 0.600
Po 0.599 0.249 0.457
Po 0.788 0.633 0.306
Po 0.158 0.390 0.015
Po 0.293 0.684 0.161
Po 0.912 0.910 0.457
Po 0.094 0.295 0.299
Po 0.637 0.339 0.162
Po 0.058 0.212 0.593
Po 0.231 0.577 0.459
P 0.852 0.818 0.742
P 0.824 0.732 0.015
P 0.197 0.484 0.741
P 0.709 0.534 0.617
P 0.997 0.105 0.878
P 0.548 0.152 0.740
P 0.675 0.438 0.881
P 0.485 0.053 0.016
P 0.353 0.775 0.880
Ca has 6 Po/P at 2.88–3.25 Å; Sm has 6 Po/P at 2.82–3.34 Å.

The relaxation of S249 on the coarser k-mesh, printed by the script:
step    energy/eV  volume/Å³  force/(eV/Å)  pressure/GPa  cycles
   1  -1318.95289    1093.31         1.308         8.179      12
   2  -1319.35172   1115.309        1.4169         6.983      13
   3  -1320.53121   1137.692        1.1472         5.231      11
   4  -1321.27164   1154.592        0.9031         3.864      11
   5  -1321.72892    1159.85         1.071         3.072      10
   6   -1322.1588   1172.984        0.7534         2.181      11
   7  -1322.37329   1186.631        0.3563         1.438      11
   8  -1322.47129   1205.545         0.563         0.397      13
   9  -1322.47887   1212.974        0.4356        -0.045      10
  10  -1322.50903    1218.98        0.2616        -0.409      10
  11  -1322.47451   1211.678        0.5712        -0.026      12
  12  -1322.46796   1209.391        0.5166         0.113      11
  13  -1322.48606   1208.423        0.3951          0.15      12
  14  -1322.49111   1209.402        0.3532         0.173      12
  15  -1322.50725    1218.98        0.2616        -0.426      11
  16  -1322.39698   1197.637        0.7869         0.398      10
  17  -1322.41959   1208.398         0.633         0.142      11
  18  -1322.51169   1210.384        0.4647         0.141      10
  19  -1322.44209   1208.728        0.5817         0.152      11
  20  -1322.46449   1211.566        0.6397         0.011      10
  21  -1322.44037   1210.355        0.5092         0.175      10
  22  -1322.48336   1211.203        0.4678         -0.07      11
  23  -1322.38698   1211.398        0.7728         0.042      10
  24  -1322.43462   1211.683        0.6543         0.009      10
  25  -1322.51917   1212.689        0.3773        -0.098      10
  26  -1322.28311   1214.594        0.9325        -0.148      12
  27  -1322.51522   1207.383        0.4812         0.165      10
  28  -1322.43931   1210.264         0.489         0.049      11
  29  -1322.45034   1215.668        0.6146        -0.137      10
  30  -1322.48631   1208.458        0.4991         0.134      10
  31  -1322.45442   1208.288        0.7691         0.186      10
  32  -1322.46295   1209.887        0.6073         0.001      10
  33   -1322.4638   1211.615        0.4383         0.089      11
  34  -1322.46626   1211.688        0.4207         0.035      10
  35   -1322.4528   1206.502        0.5962         0.112      12
  36  -1322.48161    1211.22        0.5165         0.067      10
  37  -1322.48969   1209.578        0.4044         0.119      10
  38  -1322.51292   1210.453        0.3486         0.026      10
  39  -1322.42271   1210.667        0.5051         0.066      11
  40  -1322.54432   1209.748        0.3365         0.088      10
  41  -1322.54806   1210.104        0.4138         0.049      10
  42  -1322.56066   1211.575        0.2302        -0.016      10
  43  -1322.57092   1211.729        0.2301        -0.061      11
  44  -1322.57262   1207.951        0.2242         0.164      10
  45  -1322.57623   1211.772        0.1796        -0.021      11
  46  -1322.57913   1211.799          0.19        -0.057      11
  47  -1322.58157   1209.409        0.1229         0.063      10
  48  -1322.58749   1209.883        0.1019         0.066      11
  49  -1322.58847   1211.858         0.077        -0.033      11
  50  -1322.58971   1210.211        0.0545         0.037      12
  51  -1322.58934   1210.904        0.0877         0.009      12
  52  -1322.59053   1210.538        0.0439         0.018      12
  53   -1322.5907   1210.631        0.0437         0.024      12
  54  -1322.59107    1210.95        0.0277         0.018      13

VASP's OSZICAR for S249, on the final 5×4×2 k-mesh:
       N       E                     dE             d eps       ncg     rms          rms(c)
DAV:   1    -0.132254553175E+04   -0.13225E+04   -0.10859E+01 15636   0.134E+01    0.276E+00
DAV:   2    -0.132259198183E+04   -0.46450E-01   -0.10591E+00 21084   0.426E+00    0.315E+00
DAV:   3    -0.132259787910E+04   -0.58973E-02   -0.68866E-02 20592   0.103E+00    0.298E+00
DAV:   4    -0.132259620854E+04    0.16706E-02   -0.70700E-02 19116   0.682E-01    0.686E-01
DAV:   5    -0.132259723634E+04   -0.10278E-02   -0.20922E-02 19680   0.491E-01    0.430E-01
DAV:   6    -0.132259647213E+04    0.76421E-03   -0.30442E-03 19260   0.229E-01    0.260E-01
DAV:   7    -0.132259639370E+04    0.78426E-04   -0.67588E-04 18936   0.928E-02    0.123E-01
DAV:   8    -0.132259643471E+04   -0.41008E-04   -0.15412E-04 15732   0.465E-02    0.391E-02
DAV:   9    -0.132259643307E+04    0.16413E-05   -0.14532E-05  9456   0.251E-02
   1 F= -.13225964E+04 E0= -.13225943E+04  d E =-.422605E-02

S251, as DFT relaxed it:
Pm; a 7.410, b 4.265, c 25.811, α 90.0, β 92.7, γ 90.0
Ca 1b 0.686 0.500 0.911
Ca 1a 0.165 0.000 0.915
Sm 1a 0.947 0.000 0.511
Sm 1a 0.563 0.000 0.219
Sm 1b 0.340 0.500 0.059
Sm 1a 0.498 0.000 0.792
Sm 1a 0.575 0.000 0.352
Sm 1b 0.855 0.500 0.652
Sm 1b 0.055 0.500 0.221
Sm 1a 0.886 0.000 0.053
Sm 1b 0.985 0.500 0.797
Sm 1b 0.080 0.500 0.355
Po 1a 0.209 0.000 0.141
Po 1a 0.519 0.000 0.990
Po 1a 0.627 0.000 0.584
Po 1a 0.268 0.000 0.428
Po 1b 0.712 0.500 0.137
Po 1a 0.141 0.000 0.709
Po 1b 0.178 0.500 0.569
Po 1b 0.748 0.500 0.429
P 1a 0.836 0.000 0.856
P 1b 0.655 0.500 0.738
P 1b 0.401 0.500 0.282
P 1b 0.332 0.500 0.856
P 1b 0.025 0.500 0.998
P 1a 0.900 0.000 0.283
Ca has 6 Po/P at 2.81–3.29 Å; Sm has 6 Po/P at 2.74–3.35 Å.

The relaxation of S251 on the coarser k-mesh, printed by the script:
step   energy/eV  volume/Å³  force/(eV/Å)  pressure/GPa  cycles
   1  -870.27582    752.541        7.7803         8.502      33
   2  -870.26427    766.322        7.5187         7.727      22
   3  -872.49981    777.463        6.5073          5.26      16
   4  -873.66749    778.813         5.506         4.569      16
   5  -875.37664    790.054        4.2838         3.052      15
   6  -876.27287    796.142         3.448         2.353      17
   7  -877.09232    803.216        2.6605         1.564      16
   8  -877.47766    806.446        2.1591         1.127      16
   9  -877.82519    804.905          1.42         0.872      15
  10   -878.0444     815.18        0.7999         0.203      15
  11  -878.11077    812.742         0.339         0.179      14
  12  -878.12292    818.626        0.2212        -0.225      16
  13  -878.14443    815.708          0.14         -0.03      15
  14  -878.14527    814.292        0.1281         0.074      15
  15  -878.15056    814.998        0.0836         0.006      16
  16  -878.15133    814.825        0.0696         0.019      20
  17  -878.15195    814.596        0.0434         0.037      18
  18  -878.15206    814.804        0.0192         -0.02      19

VASP's OSZICAR for S251, on the final 8×5×2 k-mesh:
       N       E                     dE             d eps       ncg     rms          rms(c)
DAV:   1    -0.967690611264E+03   -0.96769E+03   -0.83075E+01 25088   0.390E+01    0.267E+01
DAV:   2    -0.217493286164E+04   -0.12072E+04   -0.13061E+04 26464   0.104E+02    0.933E+01
DAV:   3    -0.790255035782E+03    0.13847E+04   -0.24614E+03 27112   0.236E+02    0.429E+01
DAV:   4    -0.810470051867E+03   -0.20215E+02   -0.10854E+03 25456   0.993E+01    0.155E+01
DAV:   5    -0.876200037447E+03   -0.65730E+02   -0.58227E+02 25520   0.564E+01    0.103E+01
DAV:   6    -0.882862921446E+03   -0.66629E+01   -0.96049E+01 25352   0.281E+01    0.103E+01
DAV:   7    -0.881307398954E+03    0.15555E+01   -0.10503E+01 25784   0.984E+00    0.847E+00
DAV:   8    -0.879501044483E+03    0.18064E+01   -0.29681E+00 24280   0.483E+00    0.655E+00
DAV:   9    -0.878875047852E+03    0.62600E+00   -0.23045E+00 24328   0.342E+00    0.516E+00
DAV:  10    -0.878813846290E+03    0.61202E-01   -0.85567E-01 23712   0.213E+00    0.455E+00
DAV:  11    -0.878633138121E+03    0.18071E+00   -0.35123E-01 23728   0.168E+00    0.396E+00
DAV:  12    -0.878785301003E+03   -0.15216E+00   -0.89828E-01 23720   0.168E+00    0.332E+00
DAV:  13    -0.878449552801E+03    0.33575E+00   -0.66303E-01 22432   0.201E+00    0.179E+00
DAV:  14    -0.878258961148E+03    0.19059E+00   -0.38647E-01 24264   0.128E+00    0.125E+00
DAV:  15    -0.878251603763E+03    0.73574E-02   -0.12955E-01 24000   0.775E-01    0.127E+00
DAV:  16    -0.878153634533E+03    0.97969E-01   -0.16841E-01 24000   0.906E-01    0.936E-01
DAV:  17    -0.878158679510E+03   -0.50450E-02   -0.37288E-02 22704   0.401E-01    0.829E-01
DAV:  18    -0.878146013224E+03    0.12666E-01   -0.51104E-02 23408   0.573E-01    0.706E-01
DAV:  19    -0.878139976397E+03    0.60368E-02   -0.28929E-02 23120   0.566E-01    0.381E-01
DAV:  20    -0.878133918841E+03    0.60576E-02   -0.16767E-02 23368   0.326E-01    0.191E-01
DAV:  21    -0.878134368194E+03   -0.44935E-03   -0.28540E-03 22888   0.133E-01    0.181E-01
DAV:  22    -0.878133592566E+03    0.77563E-03   -0.62796E-04 19768   0.716E-02    0.154E-01
DAV:  23    -0.878133040632E+03    0.55193E-03   -0.81325E-04 20864   0.914E-02    0.934E-02
DAV:  24    -0.878133436743E+03   -0.39611E-03   -0.50453E-04 21224   0.719E-02    0.997E-02
DAV:  25    -0.878133184457E+03    0.25229E-03   -0.21443E-04 16496   0.399E-02    0.787E-02
DAV:  26    -0.878132965416E+03    0.21904E-03   -0.33446E-04 18216   0.362E-02    0.446E-02
DAV:  27    -0.878132932054E+03    0.33362E-04   -0.10318E-04 15432   0.257E-02    0.296E-02
DAV:  28    -0.878132896594E+03    0.35460E-04   -0.45827E-05 15184   0.218E-02    0.182E-02
DAV:  29    -0.878132889101E+03    0.74937E-05   -0.55128E-05 15080   0.205E-02
   1 F= -.87813289E+03 E0= -.87810862E+03  d E =-.485426E-01

S252, as DFT relaxed it:
P1; a 7.465, b 9.826, c 11.429, α 90.7, β 90.4, γ 105.1
Ca 0.226 0.415 0.532
Ca 0.907 0.534 0.811
Sm 0.637 0.656 0.119
Sm 0.782 0.591 0.480
Sm 0.388 0.339 0.875
Sm 0.907 0.058 0.356
Sm 0.375 0.800 0.412
Sm 0.499 0.743 0.732
Sm 0.781 0.132 0.968
Sm 0.056 0.937 0.668
Sm 0.070 0.462 0.194
Sm 0.533 0.280 0.256
Po 0.151 0.173 0.112
Po 0.277 0.616 0.965
Po 0.558 0.963 0.182
Po 0.418 0.031 0.827
Po 0.012 0.765 0.253
Po 0.989 0.244 0.737
Po 0.314 0.114 0.475
Po 0.860 0.830 0.906
P 0.565 0.483 0.681
P 0.719 0.867 0.533
P 0.867 0.336 0.385
P 0.715 0.397 0.041
P 0.144 0.683 0.605
P 0.436 0.538 0.321
Ca has 6 Po/P at 2.87–3.25 Å; Sm has 6 Po/P at 2.78–3.44 Å.

The relaxation of S252 on the coarser k-mesh, printed by the script:
step   energy/eV  volume/Å³  force/(eV/Å)  pressure/GPa  cycles
   1  -878.88636    732.617        1.1493         7.803      10
   2   -878.9755     745.05        1.6234         6.911      11
   3  -880.02919    763.305        1.0501         4.557      13
   4  -880.74564    785.602        0.8095         2.534      13
   5  -881.03963    789.252        0.8378         1.699      11
   6  -881.16783    799.496         0.589         0.757      11
   7  -881.21095    807.143        0.6124         0.156      11
   8  -881.20871    816.067        0.5135        -0.511      11
   9   -881.1715    810.146        0.6994        -0.108      10
  10  -881.24839    807.357         0.446          0.16      11
  11  -881.26355    808.009        0.4593         0.177      10
  12   -881.1882    806.428        0.5224         0.024      10
  13  -881.22532    812.958        0.7057        -0.208      12
  14  -881.28213    812.049         0.251         -0.19      10
  15  -881.25374    807.375        0.4818         0.002      10
  16  -881.31297    808.445        0.2867         0.045      10
  17   -881.3125    809.932        0.2951         -0.05      11
  18  -881.33264    808.823         0.104        -0.008      10
  19  -881.32283    810.658        0.1619         -0.11      11
  20  -881.33567    809.271        0.0479        -0.014      11
  21  -881.33496    809.569        0.0619        -0.052      13
  22  -881.33615    809.334        0.0201        -0.036      12

VASP's OSZICAR for S252, on the final 3×3×2 k-mesh:
       N       E                     dE             d eps       ncg     rms          rms(c)
DAV:   1    -0.881398445108E+03   -0.88140E+03   -0.74903E+00  4704   0.125E+01    0.229E+00
DAV:   2    -0.881414010229E+03   -0.15565E-01   -0.95516E-01  5936   0.430E+00    0.214E+00
DAV:   3    -0.881390299580E+03    0.23711E-01   -0.19341E-01  6272   0.194E+00    0.168E+00
DAV:   4    -0.881393933812E+03   -0.36342E-02   -0.35323E-02  5664   0.987E-01    0.695E-01
DAV:   5    -0.881392384586E+03    0.15492E-02   -0.15018E-02  5904   0.434E-01    0.217E-01
DAV:   6    -0.881392791627E+03   -0.40704E-03   -0.44372E-03  5680   0.252E-01    0.109E-01
DAV:   7    -0.881392757240E+03    0.34387E-04   -0.47324E-04  5368   0.804E-02    0.802E-02
DAV:   8    -0.881392699703E+03    0.57538E-04   -0.10434E-04  4960   0.535E-02    0.256E-02
DAV:   9    -0.881392702292E+03   -0.25898E-05   -0.38638E-05  3920   0.278E-02
   1 F= -.88139270E+03 E0= -.88139270E+03  d E =-.539023E-11

S253, as DFT relaxed it:
P1; a 7.431, b 8.664, c 13.058, α 90.0, β 84.9, γ 73.0
Ca 0.409 0.654 0.640
Ca 0.869 0.790 0.774
Sm 0.560 0.363 0.377
Sm 0.417 0.154 0.654
Sm 0.097 0.202 0.214
Sm 0.867 0.290 0.765
Sm 0.252 0.447 0.926
Sm 0.964 0.998 0.513
Sm 0.559 0.869 0.377
Sm 0.126 0.741 0.237
Sm 0.249 0.941 0.919
Sm 0.971 0.536 0.523
Po 0.948 0.270 0.002
Po 0.571 0.113 0.872
Po 0.249 0.196 0.437
Po 0.403 0.396 0.153
Po 0.958 0.769 0.011
Po 0.566 0.615 0.864
Po 0.433 0.899 0.145
Po 0.832 0.547 0.287
P 0.134 0.465 0.714
P 0.702 0.326 0.575
P 0.835 0.044 0.313
P 0.135 0.982 0.714
P 0.693 0.836 0.576
P 0.263 0.689 0.438
Ca has 6 Po/P at 2.92–3.23 Å; Sm has 6 Po/P at 2.84–3.33 Å.

The relaxation of S253 on the coarser k-mesh, printed by the script:
step   energy/eV  volume/Å³  force/(eV/Å)  pressure/GPa  cycles
   1  -878.69037    725.263        1.4669         8.168      10
   2  -878.94652    739.859        1.7979         7.037      11
   3  -879.83369    753.626        1.2313         5.192      13
   4  -880.41308    764.814        0.9697          3.81      12
   5  -880.76898    770.324        0.6878         3.023      11
   6  -881.08745    779.309        0.4526         1.748      11
   7  -881.23305    797.091        0.3853         0.385      10
   8  -881.26539    804.439        0.4795        -0.158      11
   9  -881.18857    802.754         0.557        -0.191      10
  10  -881.29345    800.334        0.3347        -0.044      10
  11   -881.2413    797.348         0.399         0.285      10
  12  -881.31672    801.089        0.1885             0      10
  13  -881.29517    800.283         0.299          0.05      10
  14  -881.32688    800.556        0.1302         0.016      10
  15  -881.31934    799.783        0.2663        -0.007      10
  16  -881.32815    800.049        0.1156         0.108      10
  17  -881.32882    800.934        0.0897        -0.007      11
  18  -881.33094     800.77         0.069        -0.005      11
  19  -881.33052     800.56        0.0838         0.005      13
  20  -881.33167    800.337        0.0395         0.035      12
  21  -881.33205    800.277        0.0292         0.026      14

VASP's OSZICAR for S253, on the final 5×4×3 k-mesh:
       N       E                     dE             d eps       ncg     rms          rms(c)
DAV:   1    -0.881362807070E+03   -0.88136E+03   -0.72140E+00 14736   0.121E+01    0.227E+00
DAV:   2    -0.881360317979E+03    0.24891E-02   -0.82940E-01 18824   0.415E+00    0.226E+00
DAV:   3    -0.881352149096E+03    0.81689E-02   -0.15491E-01 19648   0.155E+00    0.177E+00
DAV:   4    -0.881357292661E+03   -0.51436E-02   -0.27421E-02 18184   0.882E-01    0.746E-01
DAV:   5    -0.881355201327E+03    0.20913E-02   -0.16474E-02 18784   0.470E-01    0.254E-01
DAV:   6    -0.881355472735E+03   -0.27141E-03   -0.39786E-03 18184   0.242E-01    0.100E-01
DAV:   7    -0.881355473231E+03   -0.49637E-06   -0.31647E-04 14160   0.711E-02    0.947E-02
DAV:   8    -0.881355453586E+03    0.19646E-04   -0.53343E-05 11664   0.363E-02    0.511E-02
DAV:   9    -0.881355433538E+03    0.20048E-04   -0.90544E-05 15792   0.483E-02    0.241E-02
DAV:  10    -0.881355428202E+03    0.53355E-05   -0.25199E-05 10880   0.243E-02
   1 F= -.88135543E+03 E0= -.88135276E+03  d E =-.533773E-02

S254, as DFT relaxed it:
P1; a 7.459, b 10.533, c 15.857, α 77.0, β 85.5, γ 89.3
Ca 0.355 0.200 0.872
Ca 0.194 0.930 0.747
Ca 0.802 0.155 0.005
Sm 0.528 0.587 0.752
Sm 0.004 0.555 0.869
Sm 0.160 0.832 0.002
Sm 0.634 0.784 0.143
Sm 0.062 0.631 0.616
Sm 0.590 0.688 0.449
Sm 0.872 0.242 0.754
Sm 0.511 0.512 0.002
Sm 0.959 0.464 0.155
Sm 0.361 0.282 0.619
Sm 0.938 0.321 0.463
Sm 0.680 0.880 0.876
Sm 0.316 0.100 0.148
Sm 0.749 0.978 0.613
Sm 0.776 0.065 0.314
Po 0.775 0.561 0.309
Po 0.970 0.939 0.163
Po 0.719 0.463 0.600
Po 0.939 0.853 0.458
Po 0.127 0.234 0.300
Po 0.156 0.329 0.014
Po 0.302 0.612 0.162
Po 0.249 0.514 0.459
Po 0.431 0.893 0.304
Po 0.625 0.285 0.161
Po 0.392 0.817 0.595
Po 0.567 0.181 0.458
P 0.859 0.753 0.741
P 0.827 0.665 0.014
P 0.199 0.424 0.744
P 0.045 0.146 0.613
P 0.001 0.035 0.881
P 0.546 0.088 0.742
P 0.686 0.386 0.876
P 0.482 0.984 0.016
P 0.345 0.709 0.877
Ca has 6 Po/P at 2.88–3.29 Å; Sm has 6 Po/P at 2.79–3.38 Å.

The relaxation of S254 on the coarser k-mesh, printed by the script:
step    energy/eV  volume/Å³  force/(eV/Å)  pressure/GPa  cycles
   1  -1318.88518   1094.171        1.5097         8.053      12
   2  -1319.31419   1116.174        1.5704          6.89      13
   3  -1320.47508   1139.969        1.4006         5.049      11
   4  -1321.14557   1156.446        1.1652         3.754      11
   5  -1321.68083   1165.585         0.852         2.945      11
   6  -1322.07475   1176.305        0.6895         2.089      11
   7  -1322.34494   1189.098         0.397         1.229      11
   8  -1322.44434   1205.891        0.3544         0.329      11
   9  -1322.36925   1215.948        0.4827        -0.175      11
  10  -1322.44247   1214.055        0.4719        -0.093      10
  11   -1322.3749   1213.798        0.4825        -0.165      12
  12  -1322.28719   1213.835        0.5872        -0.064      12
  13  -1322.46402   1211.188        0.4452         0.014      15
  14  -1322.42318   1213.927        0.3464        -0.113      10
  15  -1322.49121   1211.911        0.2115        -0.024      10
  16  -1322.41902   1209.125        0.3311         0.113      10
  17  -1322.49185   1212.731        0.1878         0.009      11
  18  -1322.47935   1209.067        0.2454         0.044      11
  19  -1322.46205   1209.473        0.2863         0.077      10
  20  -1322.48976   1212.732        0.1875        -0.001      10
  21  -1322.32028   1237.128        0.5021        -0.819      13
  22  -1322.46267   1208.977        0.4242         0.076      11
  23  -1322.38919    1208.22        0.5644         0.126      11
  24  -1322.36598   1208.969        0.5939         0.048      10
  25  -1322.37603   1209.225        0.5142         0.032      11
  26  -1322.33285   1205.102        0.4746         0.393      10
  27  -1322.44736   1215.027         0.402        -0.231      11
  28  -1322.41756   1205.771        0.5547         0.129      10
  29  -1322.35242   1209.405        0.5513          0.18      10
  30  -1322.38445   1209.426        0.5544         0.066      10
  31  -1322.44104   1210.795        0.3713        -0.061      10
  32  -1322.47802   1206.473        0.2336          0.19      10
  33  -1322.38568   1211.606        0.4176        -0.051      11
  34  -1322.39674   1211.349        0.5668        -0.015      10
  35  -1322.46303   1206.725        0.3717          0.12      10
  36   -1322.4642   1208.939        0.3457         0.112      11
  37  -1322.47273   1212.619        0.2427        -0.128      10
  38  -1322.43092   1205.642        0.3609         0.259      11
  39  -1322.45217   1207.748        0.3504         0.075      10
  40  -1322.46257   1211.706        0.3697        -0.011      11
  41  -1322.44786   1209.168        0.4217         0.004      12
  42   -1322.4747   1207.364        0.2514         0.128      11
  43  -1322.48714   1209.977        0.2556         0.072       9
  44  -1322.49999   1210.691        0.2103        -0.038      11
  45  -1322.49967   1207.706        0.2213         0.138      10
  46   -1322.5084   1211.358        0.1988          0.04      11
  47  -1322.50732   1210.414        0.2015         0.043      10
  48  -1322.51616   1209.161        0.1316         0.051      11
  49  -1322.51251   1211.137        0.1322         0.013      10
  50  -1322.51737   1210.077        0.1511          0.05      12
  51  -1322.51693   1212.049        0.1043        -0.001      10
  52  -1322.52092   1209.856        0.1153         0.069      10
  53  -1322.52184   1211.169        0.0938        -0.016      12
  54  -1322.52274   1210.177        0.0599         0.038      12
  55  -1322.52302   1210.037         0.067         0.064      13
  56  -1322.52437    1210.32        0.0242         0.021      12

VASP's OSZICAR for S254, on the final 5×4×2 k-mesh:
       N       E                     dE             d eps       ncg     rms          rms(c)
DAV:   1    -0.132248057261E+04   -0.13225E+04   -0.10870E+01 15348   0.134E+01    0.281E+00
DAV:   2    -0.132253026680E+04   -0.49694E-01   -0.11171E+00 20748   0.460E+00    0.304E+00
DAV:   3    -0.132253285670E+04   -0.25899E-02   -0.94573E-02 20892   0.120E+00    0.283E+00
DAV:   4    -0.132252896405E+04    0.38927E-02   -0.44688E-02 18720   0.657E-01    0.554E-01
DAV:   5    -0.132253010764E+04   -0.11436E-02   -0.26251E-02 20556   0.456E-01    0.347E-01
DAV:   6    -0.132253005740E+04    0.50249E-04   -0.18846E-03 18780   0.149E-01    0.276E-01
DAV:   7    -0.132253000007E+04    0.57329E-04   -0.30701E-04 17904   0.666E-02    0.189E-01
DAV:   8    -0.132252998128E+04    0.18787E-04   -0.56161E-04 19464   0.725E-02    0.232E-02
DAV:   9    -0.132252997331E+04    0.79693E-05   -0.88489E-05 13188   0.348E-02
   1 F= -.13225300E+04 E0= -.13225278E+04  d E =-.429568E-02

S255, as DFT relaxed it:
P1; a 7.475, b 10.527, c 15.759, α 77.0, β 85.2, γ 89.1
Ca 0.009 0.555 0.870
Ca 0.353 0.201 0.870
Ca 0.200 0.918 0.753
Sm 0.537 0.581 0.747
Sm 0.161 0.832 0.001
Sm 0.630 0.787 0.143
Sm 0.041 0.617 0.617
Sm 0.595 0.672 0.465
Sm 0.868 0.257 0.747
Sm 0.516 0.514 0.001
Sm 0.959 0.465 0.155
Sm 0.408 0.307 0.617
Sm 0.905 0.355 0.459
Sm 0.681 0.877 0.873
Sm 0.800 0.156 0.002
Sm 0.312 0.100 0.155
Sm 0.725 0.965 0.612
Sm 0.775 0.062 0.317
Po 0.769 0.571 0.305
Po 0.968 0.942 0.162
Po 0.937 0.848 0.457
Po 0.118 0.239 0.305
Po 0.077 0.132 0.595
Po 0.157 0.329 0.014
Po 0.301 0.613 0.162
Po 0.250 0.517 0.455
Po 0.434 0.889 0.309
Po 0.624 0.286 0.163
Po 0.377 0.808 0.596
Po 0.565 0.183 0.457
P 0.854 0.753 0.739
P 0.826 0.668 0.016
P 0.203 0.421 0.741
P 0.727 0.466 0.603
P 0.000 0.040 0.879
P 0.552 0.090 0.739
P 0.680 0.376 0.877
P 0.486 0.992 0.016
P 0.359 0.710 0.877
Ca has 6 Po/P at 2.88–3.19 Å; Sm has 6 Po/P at 2.82–3.31 Å.

The relaxation of S255 on the coarser k-mesh, printed by the script:
step    energy/eV  volume/Å³  force/(eV/Å)  pressure/GPa  cycles
   1  -1319.42974   1092.318        1.2043         8.046      12
   2  -1319.90992     1114.3        1.3516         6.766      13
   3  -1321.04678   1138.008        1.1111         4.879      11
   4  -1321.91248   1154.595        0.7919         3.416      12
   5  -1322.26187   1162.313        0.6966         2.773      11
   6  -1322.59686   1175.836        0.6948         1.725      11
   7  -1322.73816   1191.156        0.6168         0.643      12
   8  -1322.74951   1210.184        0.4833        -0.318      11
   9  -1322.78478    1211.94        0.6593        -0.438      10
  10   -1322.8681    1209.14        0.4457        -0.278      10
  11  -1322.79772   1203.626        0.6644         0.078      10
  12  -1322.83649    1201.87        0.3866         0.115      10
  13  -1322.86739    1209.14        0.4478        -0.307      10
  14  -1322.68605   1185.251        0.6273         0.747      10
  15  -1322.80912   1201.661        0.5196         0.118      11
  16  -1322.72707   1198.878        0.9522         0.248      11
  17  -1322.63959   1201.746        1.4142         0.195      10
  18  -1322.72597   1195.743        0.5922          0.46      12
  19  -1322.86132    1204.38        0.4222        -0.091      10
  20   -1322.8419   1206.268        0.4849        -0.148      11
  21  -1322.84373   1200.545        0.4168         0.191      11
  22   -1322.6945   1201.309         0.937         0.193      12
  23  -1322.78217   1200.462         0.582         0.125      12
  24  -1322.70616   1195.465        0.6651         0.372      11
  25  -1322.71548   1197.602        0.5915         0.385      12
  26  -1322.83216   1206.209        0.6309        -0.029      11
  27  -1322.87417   1200.923        0.3925         0.009      11
  28  -1322.85879   1196.506          0.32          0.42      10
  29  -1322.74985   1207.274        0.5474        -0.065      10
  30  -1322.91067   1203.548        0.1749        -0.038      10
  31  -1322.82656    1206.96        0.3979        -0.016      10
  32  -1322.89106   1201.413        0.2622         0.112      10
  33  -1322.91922   1202.469        0.1359         0.068      10
  34  -1322.90712   1203.342        0.2404        -0.034      11
  35  -1322.91488   1204.153        0.1698        -0.006      10
  36  -1322.90658   1201.302        0.2316         0.089      11
  37  -1322.91593   1204.714         0.206        -0.111      10
  38  -1322.90454    1202.71        0.2567         0.033      10
  39  -1322.90893   1203.004        0.1926         0.014      10
  40  -1322.89522   1201.988        0.2418         0.038      11
  41  -1322.91751   1204.754        0.1924        -0.094      11
  42  -1322.92443   1202.032        0.1536         0.075      10
  43  -1322.92363   1203.202        0.1202        -0.013      11
  44  -1322.92793    1203.92        0.1081        -0.023      11
  45  -1322.92737   1202.455        0.0845         0.069      10
  46  -1322.93127    1203.57        0.0598         0.015      10
  47  -1322.93149   1202.548         0.071         0.085      10
  48   -1322.9332   1204.184         0.038        -0.036      13

VASP's OSZICAR for S255, on the final 5×4×2 k-mesh:
       N       E                     dE             d eps       ncg     rms          rms(c)
DAV:   1    -0.132288262368E+04   -0.13229E+04   -0.10847E+01 15312   0.130E+01    0.277E+00
DAV:   2    -0.132292662047E+04   -0.43997E-01   -0.10685E+00 21108   0.430E+00    0.315E+00
DAV:   3    -0.132293249518E+04   -0.58747E-02   -0.71704E-02 20652   0.110E+00    0.294E+00
DAV:   4    -0.132293100717E+04    0.14880E-02   -0.71876E-02 19380   0.717E-01    0.564E-01
DAV:   5    -0.132293203004E+04   -0.10229E-02   -0.17790E-02 19428   0.497E-01    0.368E-01
DAV:   6    -0.132293157344E+04    0.45660E-03   -0.22304E-03 18768   0.194E-01    0.225E-01
DAV:   7    -0.132293151675E+04    0.56695E-04   -0.52744E-04 19092   0.873E-02    0.942E-02
DAV:   8    -0.132293155302E+04   -0.36266E-04   -0.10051E-04 15504   0.436E-02    0.325E-02
DAV:   9    -0.132293155372E+04   -0.70429E-06   -0.95167E-06  9216   0.227E-02
   1 F= -.13229316E+04 E0= -.13229292E+04  d E =-.474709E-02

S256, as DFT relaxed it:
P1; a 7.438, b 9.834, c 11.467, α 90.4, β 90.2, γ 104.8
Ca 0.790 0.593 0.473
Ca 0.237 0.425 0.528
Sm 0.647 0.674 0.118
Sm 0.390 0.343 0.895
Sm 0.965 0.095 0.312
Sm 0.911 0.544 0.806
Sm 0.365 0.806 0.403
Sm 0.504 0.745 0.739
Sm 0.833 0.152 0.979
Sm 0.108 0.959 0.676
Sm 0.085 0.472 0.188
Sm 0.532 0.293 0.244
Po 0.285 0.636 0.966
Po 0.740 0.917 0.533
Po 0.572 0.979 0.176
Po 0.456 0.050 0.832
Po 0.019 0.778 0.248
Po 0.010 0.258 0.738
Po 0.333 0.128 0.467
Po 0.880 0.842 0.902
P 0.167 0.223 0.110
P 0.576 0.490 0.690
P 0.875 0.342 0.375
P 0.733 0.416 0.033
P 0.158 0.693 0.609
P 0.444 0.553 0.317
Ca has 6 Po/P at 2.92–3.37 Å; Sm has 6 Po/P at 2.74–3.32 Å.

The relaxation of S256 on the coarser k-mesh, printed by the script:
step   energy/eV  volume/Å³  force/(eV/Å)  pressure/GPa  cycles
   1  -878.49537    740.186        1.4496         7.142      12
   2  -878.80071    755.081        1.2923          5.93      11
   3  -879.66437    779.409        1.3662         3.486      11
   4  -880.03429    786.205        1.1994         2.487      10
   5  -880.38482    793.315        0.6658          1.68      11
   6  -880.54033    798.343        0.5393         1.009      10
   7   -880.6433    810.188        0.3285          0.07      11
   8  -880.66643    813.746        0.3362        -0.198      11
   9  -880.66866    810.366        0.4736         0.032      10
  10  -880.62939    811.929        0.7719         -0.02      11
  11  -880.68846    809.149         0.298         0.079      11
  12  -880.67263    811.751        0.3939        -0.084      11
  13  -880.72143    810.525         0.374             0      10
  14  -880.70768    811.412        0.4633        -0.083      10
  15  -880.71105    809.068        0.3181         0.133      12
  16  -880.73795    810.604        0.2718        -0.065      11
  17  -880.73841    809.238        0.2247         0.087      10
  18  -880.74764    810.545        0.2645        -0.015      10
  19  -880.75657    809.702        0.1434         0.016      10
  20  -880.76152    809.958        0.1149         0.009      11
  21  -880.76324    809.719        0.1131          0.03      11
  22  -880.76536    810.071        0.0598         0.016      11
  23  -880.76558    809.775        0.0687         0.032      11
  24  -880.76664    810.021        0.0386         0.041      11
  25   -880.8189    810.021        0.1061         0.033      15
  26   -880.7096    793.921         0.403         1.055      10
  27  -880.65358    811.345        0.9367        -0.006      11
  28  -880.69177    812.621        0.7538        -0.151      11
  29  -880.62655    811.444        0.7122         0.018      10
  30  -880.67908    812.516        0.8869         0.042      10
  31  -880.65499    807.765        0.5359         0.137      11
  32  -880.78599    813.902        0.3572        -0.081      11
  33  -880.76861    807.136        0.3656         0.169      11
  34  -880.72005    816.567        0.3967        -0.305      11
  35  -880.78322    808.208        0.4326          0.17      11
  36  -880.76665    810.021        0.0374             0      10
  37  -880.66261    826.322        0.3374        -0.875      11
  38  -880.74388    807.133        0.2388         0.158      11
  39  -880.75397    808.452         0.164         0.095      11
  40  -880.75882    810.085        0.1211         0.017      11
  41  -880.76446    809.533        0.1165         0.023      12
  42  -880.75489    808.369        0.1955         0.146      10
  43  -880.76649    809.466        0.0311         0.033      11
  44  -880.81735    809.466        0.1032         0.064      11
  45  -880.71272    793.379        0.3247          1.08      11
  46   -880.7341    812.069        0.4318        -0.063      12
  47  -880.69447    812.873        0.7886         -0.17      11
  48  -880.61891    813.826        0.7662        -0.027      11
  49  -880.74782    811.268        0.4138        -0.023      10
  50  -880.63611    808.303        0.7169         0.142      10
  51  -880.77638    812.863        0.3202        -0.034      10
  52  -880.79129    813.895        0.3113        -0.137       9
  53  -880.73293    805.233         0.434         0.279      10
  54  -880.76189    815.102        0.4255        -0.162      13
  55  -880.75453     811.33        0.5559        -0.003      11
  56  -880.81468    811.745        0.2368         -0.04       9
  57  -880.82159    809.963        0.1845         0.087      11
  58  -880.81163    812.089        0.1914        -0.081      12
  59  -880.80716    811.062        0.2653        -0.034      11
  60  -880.79961    810.551         0.261        -0.003       9
  61  -880.82148    811.174        0.1683        -0.023      11
  62  -880.82693    809.915        0.1257         0.064       9
  63  -880.82759    811.851        0.1728        -0.071      10
  64  -880.83014    809.659        0.1107         0.093      11
  65  -880.83042    810.701         0.097         0.013      11
  66  -880.83088    810.878        0.1078        -0.032      11
  67  -880.83258    810.172        0.0757         0.087      10
  68  -880.83301     810.98        0.1015         -0.02      11
  69  -880.83376    810.503        0.0717         0.043      11
  70   -880.8344    810.732        0.0331         0.007      13

VASP's OSZICAR for S256, on the final 3×3×2 k-mesh:
       N       E                     dE             d eps       ncg     rms          rms(c)
DAV:   1    -0.880857183993E+03   -0.88086E+03   -0.74926E+00  4980   0.118E+01    0.241E+00
DAV:   2    -0.880852838842E+03    0.43452E-02   -0.87337E-01  6705   0.395E+00    0.234E+00
DAV:   3    -0.880835646699E+03    0.17192E-01   -0.12045E-01  6870   0.130E+00    0.188E+00
DAV:   4    -0.880836739824E+03   -0.10931E-02   -0.20822E-02  6105   0.750E-01    0.663E-01
DAV:   5    -0.880834089309E+03    0.26505E-02   -0.13809E-02  6195   0.346E-01    0.213E-01
DAV:   6    -0.880834450233E+03   -0.36092E-03   -0.40359E-03  6270   0.200E-01    0.914E-02
DAV:   7    -0.880834450912E+03   -0.67906E-06   -0.24800E-04  5385   0.573E-02    0.862E-02
DAV:   8    -0.880834430456E+03    0.20456E-04   -0.27336E-05  4320   0.250E-02    0.577E-02
DAV:   9    -0.880834406569E+03    0.23887E-04   -0.16635E-04  6150   0.512E-02    0.377E-02
DAV:  10    -0.880834398345E+03    0.82239E-05   -0.28093E-05  4005   0.207E-02    0.188E-02
DAV:  11    -0.880834397817E+03    0.52839E-06   -0.44897E-06  2850   0.107E-02
   1 F= -.88083440E+03 E0= -.88083440E+03  d E =-.446618E-09

S257, as DFT relaxed it:
P1; a 7.466, b 14.217, c 15.858, α 101.3, β 94.8, γ 99.3
Ca 0.050 0.412 0.113
Ca 0.308 0.148 0.112
Ca 0.553 0.904 0.118
Ca 0.808 0.659 0.119
Sm 0.339 0.685 0.242
Sm 0.273 0.622 0.990
Sm 0.495 0.841 0.862
Sm 0.623 0.966 0.381
Sm 0.919 0.274 0.562
Sm 0.616 0.446 0.239
Sm 0.518 0.378 0.986
Sm 0.716 0.585 0.864
Sm 0.866 0.723 0.382
Sm 0.162 0.017 0.566
Sm 0.805 0.178 0.239
Sm 0.780 0.128 0.989
Sm 0.010 0.352 0.861
Sm 0.114 0.488 0.399
Sm 0.410 0.759 0.563
Sm 0.223 0.537 0.710
Sm 0.022 0.875 0.992
Sm 0.248 0.095 0.862
Sm 0.390 0.211 0.395
Sm 0.083 0.935 0.240
Po 0.092 0.184 0.703
Po 0.097 0.713 0.836
Po 0.999 0.103 0.402
Po 0.550 0.128 0.548
Po 0.331 0.927 0.703
Po 0.216 0.315 0.257
Po 0.250 0.852 0.404
Po 0.786 0.882 0.542
Po 0.596 0.676 0.702
Po 0.618 0.218 0.837
Po 0.506 0.597 0.404
Po 0.019 0.636 0.554
Po 0.811 0.428 0.701
Po 0.862 0.964 0.836
Po 0.746 0.353 0.401
Po 0.305 0.388 0.543
P 0.972 0.568 0.260
P 0.647 0.748 0.984
P 0.432 0.534 0.121
P 0.894 0.499 0.983
P 0.680 0.283 0.119
P 0.358 0.475 0.859
P 0.461 0.062 0.259
P 0.151 0.249 0.982
P 0.929 0.032 0.121
P 0.717 0.815 0.258
P 0.397 0.995 0.981
P 0.181 0.783 0.122
Ca has 6 Po/P at 2.87–3.17 Å; Sm has 6 Po/P at 2.80–3.44 Å.

The relaxation of S257 on the coarser k-mesh, printed by the script:
step    energy/eV  volume/Å³  force/(eV/Å)  pressure/GPa  cycles
   1  -1757.74314   1460.645        1.5627         7.717       9
   2  -1757.91916   1479.165        1.6787         7.107      13
   3  -1759.74236    1514.87        1.2837         5.094      13
   4  -1760.48819   1531.814         1.067         4.201      11
   5  -1761.17273    1550.54        1.3016         3.185      11
   6  -1761.85905   1579.534        0.7952         1.767      11
   7  -1762.18915   1593.921        0.4793         1.108      11
   8   -1762.3647   1606.104        0.3289         0.494      11
   9  -1762.34777   1622.182        0.3829        -0.129      10
  10  -1762.33169   1619.664        0.5646        -0.099      11
  11  -1762.39604   1616.751        0.5224        -0.007      10
  12  -1762.35265   1623.682         0.473        -0.265      10
  13  -1762.28145   1618.466        0.6148        -0.044      10
  14  -1762.30026   1618.479        0.5248         0.018      11
  15  -1762.40215   1617.571        0.2998        -0.011      12
  16  -1762.34028   1617.499        0.5531        -0.021      10
  17  -1762.38475   1616.176        0.4194          0.02      10
  18  -1762.42092   1618.397        0.3274         0.003      10
  19  -1762.45114   1616.016        0.2007         0.001      12
  20  -1762.35925   1618.834        0.4223        -0.039      11
  21  -1762.37762   1617.774        0.3911         0.001      10
  22  -1762.42579   1615.054        0.3498         0.074      10
  23    -1762.452    1619.21        0.2205        -0.042      11
  24  -1762.41843   1618.589        0.3822        -0.024      10
  25  -1762.45201   1613.958         0.275         0.074      11
  26  -1762.47206    1615.93        0.1965         0.015      11
  27  -1762.46453   1618.036        0.1727        -0.013      11
  28  -1762.47826    1616.51        0.1867         0.028      11
  29  -1762.46317   1617.796        0.2072        -0.037      11
  30  -1762.48923     1617.1        0.1402         0.008      11
  31  -1762.48783   1616.888        0.1333         0.021      10
  32  -1762.49413   1617.443        0.0892        -0.009      11
  33  -1762.49223   1616.748        0.0826         0.009      12
  34   -1762.4972   1617.245        0.0336         0.009      11

VASP's OSZICAR for S257, on the final 3×2×2 k-mesh:
       N       E                     dE             d eps       ncg     rms          rms(c)
DAV:   1    -0.176258526434E+04   -0.17626E+04   -0.14472E+01  7725   0.128E+01    0.318E+00
DAV:   2    -0.176262981141E+04   -0.44547E-01   -0.14673E+00 10230   0.436E+00    0.357E+00
DAV:   3    -0.176263763142E+04   -0.78200E-02   -0.12377E-01 10185   0.125E+00    0.335E+00
DAV:   4    -0.176263526682E+04    0.23646E-02   -0.52500E-02  9630   0.749E-01    0.100E+00
DAV:   5    -0.176263653515E+04   -0.12683E-02   -0.37870E-02  9945   0.483E-01    0.596E-01
DAV:   6    -0.176263594132E+04    0.59383E-03   -0.52681E-03  9600   0.261E-01    0.341E-01
DAV:   7    -0.176263582331E+04    0.11801E-03   -0.12672E-03  9315   0.105E-01    0.178E-01
DAV:   8    -0.176263589141E+04   -0.68103E-04   -0.26280E-04  8055   0.486E-02    0.399E-02
DAV:   9    -0.176263588831E+04    0.31005E-05   -0.47275E-05  6090   0.268E-02
   1 F= -.17626359E+04 E0= -.17626359E+04  d E =-.265358E-04

S259, as DFT relaxed it:
P1; a 7.494, b 14.219, c 15.872, α 101.8, β 94.5, γ 99.2
Ca 0.337 0.684 0.248
Ca 0.053 0.414 0.117
Ca 0.309 0.149 0.115
Ca 0.809 0.658 0.122
Sm 0.276 0.625 0.998
Sm 0.500 0.842 0.860
Sm 0.627 0.964 0.390
Sm 0.902 0.267 0.564
Sm 0.615 0.449 0.244
Sm 0.519 0.372 0.995
Sm 0.744 0.594 0.866
Sm 0.858 0.730 0.384
Sm 0.111 0.996 0.563
Sm 0.805 0.181 0.244
Sm 0.554 0.904 0.122
Sm 0.781 0.128 0.993
Sm 0.987 0.343 0.862
Sm 0.111 0.493 0.398
Sm 0.466 0.778 0.560
Sm 0.201 0.551 0.685
Sm 0.027 0.877 0.995
Sm 0.245 0.092 0.862
Sm 0.389 0.210 0.397
Sm 0.084 0.936 0.244
Po 0.081 0.178 0.704
Po 0.110 0.716 0.839
Po 0.000 0.103 0.405
Po 0.525 0.126 0.551
Po 0.340 0.930 0.704
Po 0.212 0.316 0.260
Po 0.366 0.458 0.838
Po 0.249 0.850 0.404
Po 0.599 0.677 0.703
Po 0.612 0.211 0.839
Po 0.510 0.595 0.407
Po 0.043 0.657 0.551
Po 0.812 0.430 0.703
Po 0.866 0.962 0.839
Po 0.745 0.354 0.405
Po 0.287 0.385 0.543
P 0.961 0.568 0.261
P 0.648 0.751 0.987
P 0.436 0.530 0.119
P 0.901 0.501 0.984
P 0.681 0.281 0.122
P 0.777 0.879 0.515
P 0.463 0.061 0.258
P 0.148 0.248 0.984
P 0.922 0.030 0.123
P 0.726 0.822 0.254
P 0.400 0.994 0.985
P 0.191 0.787 0.121
Ca has 6 Po/P at 2.89–3.32 Å; Sm has 6 Po/P at 2.74–3.39 Å.

The relaxation of S259 on the coarser k-mesh, printed by the script:
step    energy/eV  volume/Å³  force/(eV/Å)  pressure/GPa  cycles
   1  -1757.45066   1467.153        1.3291          7.78      10
   2  -1758.06753    1496.68        1.4833         6.666      13
   3  -1759.61233   1524.226        1.2678         5.037      11
   4  -1760.62278   1547.858        0.9779         3.797      13
   5  -1761.34924   1564.759        0.7725         2.792      10
   6  -1761.93647   1582.089        0.5053         1.769      10
   7  -1762.13959   1599.865        0.5663         0.996      10
   8   -1762.3046   1622.811        0.3195         0.133      11
   9  -1762.28414   1628.577        0.4487        -0.139      10
  10  -1762.33661   1626.702        0.3164        -0.102      10
  11  -1762.32231   1624.985        0.4478        -0.052      10
  12  -1762.21943   1624.403        0.7324        -0.023      12
  13  -1762.28777   1622.629         0.476         0.077      12
  14  -1762.35562   1622.891        0.3637         0.036      11
  15  -1762.25071   1621.699        0.4165         0.114      10
  16   -1762.2299   1628.129        0.4982        -0.074      10
  17  -1762.29392   1621.526        0.4573         0.063      11
  18  -1762.31157    1625.71        0.3372        -0.041      10
  19   -1762.2427   1623.931         0.453         0.047      11
  20   -1762.3273     1625.3        0.3803        -0.046      12
  21  -1762.35744   1623.575        0.2549         0.047      10
  22  -1762.37298   1624.638        0.2593        -0.019      10
  23  -1762.30802   1622.068        0.4581         0.061      10
  24  -1762.36359   1625.947        0.2418         0.005      10
  25   -1762.3757   1622.846        0.2919         0.049      11
  26  -1762.39011   1624.189        0.2939        -0.025      11
  27  -1762.37105   1624.034        0.3653         0.013      11
  28   -1762.3878    1623.67         0.298         0.034      11
  29  -1762.41256   1623.309         0.144         0.015      11
  30  -1762.36685   1622.464        0.2342          0.06      10
  31  -1762.40127   1624.291        0.1988        -0.003      11
  32  -1762.40843   1623.184        0.1976         0.015      11
  33    -1762.419    1623.88        0.1129         0.032      10
  34   -1762.4205   1623.389        0.0877        -0.005      12
  35  -1762.42393   1623.394        0.0692         0.039      12
  36  -1762.42071   1624.363        0.1048         0.014      11
  37  -1762.42498   1624.121         0.069         0.016      11
  38  -1762.42574   1623.894         0.067         0.004      12
  39  -1762.42769   1624.188        0.0406        -0.004      13
  40  -1762.42796   1623.626        0.0338         0.031      11

VASP's OSZICAR for S259, on the final 3×2×2 k-mesh:
       N       E                     dE             d eps       ncg     rms          rms(c)
DAV:   1    -0.176255291884E+04   -0.17626E+04   -0.14576E+01  7800   0.128E+01    0.320E+00
DAV:   2    -0.176260250000E+04   -0.49581E-01   -0.14821E+00 10020   0.442E+00    0.348E+00
DAV:   3    -0.176260441718E+04   -0.19172E-02   -0.14849E-01 10575   0.126E+00    0.330E+00
DAV:   4    -0.176259958669E+04    0.48305E-02   -0.28209E-02  9690   0.523E-01    0.144E+00
DAV:   5    -0.176259686217E+04    0.27245E-02   -0.53679E-02  9405   0.579E-01    0.690E-01
DAV:   6    -0.176259735811E+04   -0.49594E-03   -0.13390E-02  9480   0.285E-01    0.283E-01
DAV:   7    -0.176259742812E+04   -0.70014E-04   -0.10668E-03  9495   0.930E-02    0.177E-01
DAV:   8    -0.176259746915E+04   -0.41028E-04   -0.14837E-04  7665   0.443E-02    0.372E-02
DAV:   9    -0.176259747896E+04   -0.98074E-05   -0.62686E-05  6345   0.297E-02
   1 F= -.17625975E+04 E0= -.17625974E+04  d E =-.689469E-04

S260, as DFT relaxed it:
P1; a 7.476, b 14.205, c 15.966, α 101.6, β 94.6, γ 99.5
Ca 0.052 0.417 0.130
Ca 0.313 0.151 0.129
Ca 0.556 0.906 0.122
Ca 0.806 0.658 0.123
Sm 0.336 0.686 0.245
Sm 0.272 0.624 0.995
Sm 0.505 0.841 0.864
Sm 0.622 0.970 0.381
Sm 0.914 0.270 0.560
Sm 0.583 0.437 0.244
Sm 0.551 0.378 0.996
Sm 0.734 0.594 0.866
Sm 0.865 0.722 0.381
Sm 0.167 0.018 0.566
Sm 0.842 0.190 0.245
Sm 0.747 0.121 0.993
Sm 0.931 0.335 0.849
Sm 0.120 0.472 0.384
Sm 0.417 0.758 0.559
Sm 0.196 0.547 0.689
Sm 0.027 0.880 0.995
Sm 0.283 0.092 0.852
Sm 0.375 0.221 0.381
Sm 0.085 0.936 0.242
Po 0.073 0.178 0.705
Po 0.106 0.716 0.839
Po 0.004 0.102 0.405
Po 0.536 0.136 0.540
Po 0.344 0.926 0.701
Po 0.350 0.453 0.841
Po 0.250 0.852 0.405
Po 0.786 0.885 0.541
Po 0.592 0.677 0.703
Po 0.146 0.250 0.988
Po 0.505 0.597 0.404
Po 0.021 0.635 0.544
Po 0.794 0.428 0.696
Po 0.872 0.967 0.842
Po 0.747 0.356 0.404
Po 0.299 0.388 0.543
P 0.965 0.568 0.261
P 0.646 0.747 0.986
P 0.430 0.534 0.123
P 0.215 0.316 0.260
P 0.897 0.499 0.984
P 0.682 0.283 0.128
P 0.465 0.064 0.260
P 0.932 0.032 0.125
P 0.616 0.221 0.876
P 0.716 0.816 0.259
P 0.394 0.994 0.983
P 0.181 0.782 0.123
Ca has 6 Po/P at 2.88–3.17 Å; Sm has 6 Po/P at 2.75–3.33 Å.

The relaxation of S260 on the coarser k-mesh, printed by the script:
step    energy/eV  volume/Å³  force/(eV/Å)  pressure/GPa  cycles
   1  -1757.45378   1463.613         1.437         7.885      10
   2  -1758.02127   1493.056        1.4362          6.74      14
   3  -1759.58371   1525.669         1.301         4.961      12
   4  -1760.37147   1545.831         1.067         3.903      13
   5  -1760.93097   1563.073        0.6632         2.889      11
   6  -1761.43588   1585.241        0.5898         1.756      11
   7  -1761.81366   1603.376        0.5397         0.982      11
   8  -1761.93561   1615.269        0.3066         0.453      11
   9   -1761.9642   1626.448        0.3818          0.06      11
  10  -1761.97801   1632.171        0.2977        -0.134      11
  11  -1761.97048   1629.045        0.3259        -0.076      11
  12  -1761.88172   1621.961        0.6258          0.16      11
  13  -1761.90696   1624.016        0.4294         0.095      11
  14  -1761.84834   1624.499        0.4675         0.128      11
  15  -1761.88619   1624.892        0.4653         0.112      12
  16  -1761.94864   1624.642        0.3629         0.053      11
  17  -1761.92001   1625.287        0.4403         0.073      11
  18   -1761.9669   1624.194        0.3189         0.113      10
  19  -1761.94903   1627.011        0.3133         0.033      11
  20  -1761.78721   1625.313        0.7482         0.112      12
  21    -1761.782   1617.799        0.5345         0.229      11
  22  -1761.92762    1627.94        0.3455         0.053      10
  23  -1761.95919   1624.293        0.2944         0.079      11
  24  -1761.96208   1625.205        0.4706         0.084      11
  25  -1761.99115   1627.363        0.2371          0.02      10
  26  -1761.92982   1623.912        0.4121         0.119      10
  27  -1761.99879    1627.15        0.2502         0.013      11
  28  -1761.99908   1629.579        0.1979        -0.039      11
  29  -1761.93576    1624.81        0.3797         0.062      11
  30  -1761.99912   1629.579        0.1979        -0.008      11
  31   -1761.7606   1597.167        0.6324         0.918      10
  32  -1761.81303   1635.307        0.6907        -0.158      11
  33  -1761.67869   1620.759        0.9019         0.215      12
  34  -1761.85811   1621.439        0.5087         0.216      10
  35  -1761.82904   1627.319        0.6924        -0.001      11
  36  -1761.83596   1627.885        0.5011         0.028      11
  37  -1761.95756   1626.577        0.3898         0.056      12
  38  -1761.86484   1619.044        0.5052         0.226      12
  39  -1761.83027    1621.67        0.6433         0.211      11
  40  -1761.92339     1633.8        0.5267        -0.181      11
  41  -1761.83135   1618.307         0.749         0.271      10
  42  -1761.81714   1620.588        0.6816         0.296      11
  43  -1761.93706   1627.931        0.5133         0.009      13
  44  -1761.85176   1623.977        0.6584         0.075      10
  45   -1761.8826   1625.135        0.4664         0.076      10
  46    -1761.858   1625.804        0.8219         0.119      11
  47  -1761.75966   1621.933        0.7411          0.19      11
  48  -1761.85703   1623.433        0.5425         0.112      11
  49  -1761.96966   1626.284        0.3303         0.039      11
  50  -1761.89973   1621.348        0.4955         0.193      11
  51  -1761.93702   1629.096         0.469         0.007      10
  52  -1761.92169   1622.076        0.3934         0.106      12
  53    -1761.906   1623.674        0.4431         0.218      10
  54  -1761.99287   1626.605        0.2834        -0.015      10
  55   -1762.0059   1624.354        0.2524         0.147      11
  56  -1761.99451   1627.094        0.2619        -0.017      11
  57  -1761.91629   1624.793        0.5931         0.113      11
  58  -1761.98598   1629.852        0.3153        -0.098      11
  59   -1761.9995    1625.73        0.2593         0.052      10
  60  -1761.99031   1627.778        0.2898        -0.001      11
  61  -1762.00481   1626.783        0.2371        -0.004      11
  62   -1762.0081   1626.114        0.2395         0.034      11
  63  -1762.00676   1627.081        0.2452        -0.002      12
  64   -1762.0228   1625.704         0.157         0.097      11
  65  -1762.01349   1626.072        0.2121         0.027      11
  66  -1762.02292   1625.487        0.1794         0.072      11
  67  -1762.00652   1627.902        0.2331        -0.029      10
  68   -1762.0287   1625.291        0.2106         0.084      11
  69  -1762.02218   1627.332        0.1405         0.033      12
  70    -1762.029   1626.585         0.177         0.027      11
  71   -1762.2185   1626.585        0.1764        -0.016      12
  72  -1761.93774   1659.302        0.5666         -0.85      12
  73  -1761.77963    1618.34        0.8475         0.483      10
  74  -1761.84203   1627.298        1.1549         0.068      10
  75  -1762.03757   1623.086        0.7899         0.048      10
  76  -1762.04982   1633.145        0.7823        -0.158      10
  77  -1761.83957   1624.105        1.0226         0.284      12
  78  -1762.07727   1623.103         0.429         0.157      10
  79  -1762.10975   1625.196        0.4383         0.062      10
  80  -1762.16282   1626.469        0.3422         0.034      11
  81  -1762.10314   1628.562        0.5727        -0.023      10
  82    -1762.029   1626.585        0.1755         0.019      11
  83  -1761.76076   1659.301        0.5227        -0.825      12
  84  -1761.70225   1624.553        0.8031         0.265      11
  85  -1761.72007   1627.978        0.7697         0.048      10
  86  -1761.91968   1626.097        0.5258        -0.009      10
  87  -1761.93533   1632.539        0.4644        -0.088      10
  88  -1761.80937   1621.888        0.7792         0.302      10
  89   -1761.8013   1629.152         0.537         0.025      10
  90  -1761.91465   1626.016        0.4149          0.05      10
  91  -1761.97499   1627.215        0.3196         0.035      11
  92  -1761.89038   1632.219         0.572          -0.1      10
  93  -1761.92167   1625.704        0.4858           0.1      10
  94  -1761.84195   1625.272        0.6941         0.144      10
  95  -1761.95527   1626.694        0.4437         0.045      11
  96  -1761.99336   1629.496        0.2713        -0.048      11
  97  -1761.99667   1626.097        0.2407          0.09      11
  98  -1761.98044   1624.983        0.3078         0.079      11
  99  -1761.99522   1629.693         0.399        -0.039      11
 100  -1762.00564   1625.828        0.2816         0.059      11
 101  -1761.98932   1627.372        0.3373         0.027      12
 102  -1762.00897   1625.652         0.215         0.084      11
 103  -1762.00935   1628.667        0.2127        -0.037      12
 104  -1762.02115   1625.324        0.1718         0.099      11
 105  -1761.99923   1628.133        0.2831        -0.005      11
 106  -1762.00682   1627.296        0.2395         0.002      11
 107  -1762.01221   1626.584        0.2063         0.065      10
 108  -1762.01496   1625.908         0.187         0.054      11
 109  -1762.02502   1627.352        0.1484         0.026      12
 110  -1762.03093   1627.659        0.1189         0.014      10
 111  -1762.00343   1627.221         0.292         0.045      10
 112  -1762.00721    1623.69        0.2408         0.155      10
 113  -1762.01331   1629.029         0.252        -0.063      11
 114  -1762.03183   1627.293        0.1085         0.019      10
 115  -1762.03371   1625.004        0.1102          0.09      11
 116  -1762.03804   1628.017        0.0808        -0.007      11
 117  -1762.03754   1627.408        0.1015         0.019      12
 118  -1762.04035    1626.44        0.0476         0.031      11
 119  -1762.03946   1625.995         0.076         0.049      12
 120  -1762.04238    1626.63        0.0398         0.032      12

VASP's OSZICAR for S260, on the final 3×2×2 k-mesh:
       N       E                     dE             d eps       ncg     rms          rms(c)
DAV:   1    -0.176219036406E+04   -0.17622E+04   -0.14086E+01  7590   0.117E+01    0.321E+00
DAV:   2    -0.176223435919E+04   -0.43995E-01   -0.14206E+00 10200   0.389E+00    0.362E+00
DAV:   3    -0.176223843207E+04   -0.40729E-02   -0.10259E-01 10395   0.100E+00    0.341E+00
DAV:   4    -0.176223702745E+04    0.14046E-02   -0.40225E-02  9180   0.699E-01    0.141E+00
DAV:   5    -0.176223334556E+04    0.36819E-02   -0.49093E-02  9525   0.451E-01    0.763E-01
DAV:   6    -0.176223286669E+04    0.47887E-03   -0.11080E-02  9465   0.269E-01    0.460E-01
DAV:   7    -0.176223280250E+04    0.64188E-04   -0.92307E-04  9315   0.829E-02    0.363E-01
DAV:   8    -0.176223265959E+04    0.14291E-03   -0.59795E-04  9015   0.792E-02    0.819E-02
DAV:   9    -0.176223269833E+04   -0.38737E-04   -0.26213E-04  7485   0.483E-02    0.179E-02
DAV:  10    -0.176223269372E+04    0.46035E-05   -0.14505E-05  4590   0.223E-02
   1 F= -.17622327E+04 E0= -.17622327E+04  d E =-.269754E-04
